# A swap for S1: Ba5VSe4N2

Its self-consistent runs, the preliminary ones and those for corrections included. Energies and band edges depend on the cutoff and k-points, and different programs and functionals share no zero
| Program | Functional | Cutoff (eV) | Cell | Å³/atom | k-points | Energy (eV) | Pressure (GPa) | Largest force (eV/Å) |
| --- | --- | --- | --- | --- | --- | --- | --- | --- |
| Our DFT code | r2scan+rvv10 (spin) | 500 | Ba10V2N4Se8 | 29.621 | 8 | −110853.97049 | −0.102 | 0.0522 |
| Our DFT code | r2scan+rvv10 (spin) | 500 | Ba10V2N4Se8 | 29.557 | 13 | −110853.97241 | 0.000 | 0.0002 |
| Our DFT code | r2scan+rvv10 (spin) | 500 | Ba10V2N4Se8 | 29.557 | 26 | −110853.97244 | 0.000 | 0.0003 |
| Our DFT code | r2scan+rvv10 (spin) | 500 | Ba10V2N4Se8 | 29.557 | 21 | −110853.97241 | 0.000 | 0.0004 |
| Our DFT code | r2scan+rvv10 (spin) | 500 | Ba40V8N16Se32 | 29.557 | 4 | −443412.72498 | 0.809 | 0.0192 |
| Our DFT code | r2scan+rvv10 (spin) | 500 | Ba40V8N16Se32 | 29.557 | 4 | −443412.71521 | 0.798 | 0.1264 |
| Our DFT code | r2scan+rvv10 (spin) | 500 | Ba40V8N16Se32 | 29.557 | 4 | −443412.72498 | 0.809 | 0.0193 |
| Our DFT code | r2scan+rvv10 (spin) | 500 | V8Ba40N16Se32 | 29.557 | 4 | −443412.12126 | 0.631 | 0.0094 |
| Our DFT code | r2scan+rvv10 (spin) | 500 | V8Ba40N16Se32 | 29.557 | 4 | −443412.23813 | 0.656 | 0.5726 |
| Our DFT code | r2scan+rvv10 (spin) | 500 | V8Ba40N16Se32 | 29.557 | 4 | −443412.23558 | 0.651 | 0.4096 |
| Our DFT code | r2scan+rvv10 (spin) | 500 | V8Ba40N16Se32 | 29.557 | 4 | −443412.12126 | 0.631 | 0.0095 |
| Our DFT code | r2scan+rvv10 (spin) | 500 | V8Ba40N16Se32 | 29.557 | 4 | −443412.25427 | 0.634 | 0.0227 |
| Our DFT code | r2scan+rvv10 (spin) | 500 | Ba10V2N4Se8 | 29.557 | 12 | −110853.96880 | 0.003 | 0.0014 |
| Our DFT code | r2scan+rvv10 (spin) | 500 | Ba10V2N4Se8 | 29.557 | 21 | −110853.97241 |  |  |
| Our DFT code | r2scan+rvv10 (spin) | 500 | Ba40V8N16Se32 | 29.557 | 4 | −443411.56441 | 0.324 | 0.0146 |
| Our DFT code | r2scan+rvv10 (spin) | 500 | Ba40V8N16Se32 | 29.557 | 4 | −443412.05322 | 0.392 | 0.9591 |
| Our DFT code | r2scan+rvv10 (spin) | 500 | Ba40V8N16Se32 | 29.557 | 4 | −443412.05307 | 0.392 | 0.9567 |
| Our DFT code | r2scan+rvv10 (spin) | 500 | Ba40V8N16Se32 | 29.557 | 4 | −443412.10787 | 0.317 | 0.0102 |
| Our DFT code | r2scan+rvv10 (spin) | 500 | Ba10V2N4Se8 | 29.557 | 28 | −110853.97242 | 0.000 | 0.0003 |
| Our DFT code | r2scan+rvv10 (spin) | 500 | Ba40V8N16Se32 | 29.557 | 10 | −443412.70117 | 0.819 | 0.0460 |
| Our DFT code | r2scan+rvv10 (spin) | 500 | Ba40V8N16Se32 | 29.557 | 4 | −443415.87502 | −0.002 | 0.0131 |
